# More states and competing phases in DFT: Rb3Li2Tl2Ag2Sb9O27

DFT here is VASP in r²SCAN+rVV10.

Rb2LiTlAgSb5O15, as DFT relaxed it:
P1; a 8.991, b 9.262, c 10.590, α 81.6, β 87.9, γ 70.0
Rb 0.331 0.265 0.764
Rb 0.131 0.859 0.564
Rb 0.957 0.438 0.391
Rb 0.535 0.651 0.962
Li 0.907 0.578 0.727
Li 0.711 0.176 0.524
Tl 0.762 0.073 0.151
Tl 0.650 0.751 0.240
Ag 0.166 0.962 0.892
Ag 0.384 0.354 0.087
Sb 0.218 0.061 0.190
Sb 0.410 0.131 0.395
Sb 0.010 0.665 0.991
Sb 0.211 0.730 0.194
Sb 0.806 0.267 0.792
Sb 0.008 0.332 0.993
Sb 0.602 0.866 0.595
Sb 0.800 0.932 0.795
Sb 0.410 0.465 0.394
Sb 0.599 0.535 0.598
O 0.239 0.215 0.038
O 0.381 0.976 0.534
O 0.579 0.992 0.737
O 0.034 0.214 0.841
O 0.287 0.888 0.082
O 0.350 0.300 0.503
O 0.032 0.818 0.840
O 0.187 0.572 0.332
O 0.380 0.590 0.535
O 0.829 0.794 0.657
O 0.053 0.503 0.872
O 0.157 0.899 0.300
O 0.829 0.435 0.657
O 0.994 0.167 0.130
O 0.190 0.191 0.327
O 0.637 0.396 0.461
O 0.848 0.104 0.674
O 0.966 0.494 0.106
O 0.636 0.027 0.459
O 0.784 0.773 0.938
O 0.990 0.798 0.127
O 0.443 0.006 0.249
O 0.660 0.698 0.481
O 0.761 0.095 0.907
O 0.440 0.617 0.249
O 0.581 0.375 0.739
O 0.784 0.385 0.939
O 0.238 0.610 0.043
O 0.479 0.294 0.285
O 0.544 0.702 0.706
Rb has 6 O at 2.67–3.15 Å; Li has 3 O at 1.93–1.95 Å; Tl has 3 O at 2.47–2.71 Å; Ag has 3 O at 2.21–2.27 Å; Sb has 6 O at 1.97–2.05 Å.

The relaxation of Rb2LiTlAgSb5O15 on the coarser k-mesh, printed by the script:
step   energy/eV  volume/Å³  force/(eV/Å)  pressure/GPa  cycles
   1  -720.24258    810.289        0.3713         2.367      19
   2  -720.25089    825.365        0.3734         1.611      32
   3  -720.36005    823.651         0.109        -0.064      26
   4  -720.36411    817.883        0.0558        -0.059       5
   5  -720.36856    819.581        0.0139         0.003       5

VASP's OSZICAR for Rb2LiTlAgSb5O15, on the final 3×3×3 k-mesh:
       N       E                     dE             d eps       ncg     rms          rms(c)
DAV:   1    -0.720394389638E+03   -0.72039E+03   -0.15249E+01 14760   0.400E+01    0.573E+01
DAV:   2    -0.720362826064E+03    0.31564E-01   -0.19085E+00 15084   0.171E+01    0.364E+01
DAV:   3    -0.720356240320E+03    0.65857E-02   -0.46527E-01 15168   0.881E+00    0.324E+00
DAV:   4    -0.720362981342E+03   -0.67410E-02   -0.19265E-01 15180   0.479E+00    0.483E+00
DAV:   5    -0.720366912705E+03   -0.39314E-02   -0.51755E-02 15456   0.191E+00    0.155E+00
DAV:   6    -0.720368426590E+03   -0.15139E-02   -0.21082E-02 15456   0.124E+00    0.109E+00
DAV:   7    -0.720369389006E+03   -0.96242E-03   -0.10628E-02 15456   0.781E-01    0.158E+00
DAV:   8    -0.720369870352E+03   -0.48135E-03   -0.53770E-03 15456   0.545E-01    0.124E+00
DAV:   9    -0.720370158464E+03   -0.28811E-03   -0.32069E-03 15456   0.330E-01    0.117E+00
DAV:  10    -0.720370310100E+03   -0.15164E-03   -0.17808E-03 15456   0.318E-01    0.260E-01
DAV:  11    -0.720370399602E+03   -0.89503E-04   -0.97107E-04 13296   0.260E-01    0.397E-01
DAV:  12    -0.720370459701E+03   -0.60099E-04   -0.65956E-04 12864   0.163E-01    0.353E-02
DAV:  13    -0.720370504290E+03   -0.44589E-04   -0.42156E-04 10788   0.123E-01    0.427E-02
DAV:  14    -0.720370547585E+03   -0.43295E-04   -0.28742E-04 10128   0.119E-01    0.245E-01
DAV:  15    -0.720370569516E+03   -0.21931E-04   -0.19542E-04  9912   0.860E-02    0.226E-01
DAV:  16    -0.720370583147E+03   -0.13632E-04   -0.13642E-04  9588   0.813E-02
   1 F= -.72037058E+03 E0= -.72037058E+03  d E =-.117930E-17

RbLiTlAgSb4O12, as DFT relaxed it:
P1; a 5.293, b 7.622, c 8.713, α 68.6, β 76.8, γ 74.2
Rb 0.331 0.319 0.677
Li 0.997 0.532 0.006
Tl 0.660 0.753 0.327
Ag 0.989 0.010 0.014
Sb 0.002 0.189 0.339
Sb 0.993 0.861 0.664
Sb 0.506 0.690 0.834
Sb 0.495 0.358 0.168
O 0.373 0.729 0.626
O 0.379 0.108 0.244
O 0.952 0.918 0.428
O 0.625 0.321 0.374
O 0.043 0.130 0.575
O 0.618 0.939 0.760
O 0.884 0.236 0.115
O 0.886 0.604 0.753
O 0.414 0.429 0.937
O 0.114 0.806 0.889
O 0.587 0.619 0.065
O 0.112 0.445 0.247
Rb has 6 O at 2.74–3.05 Å; Li has 6 O at 2.09–2.30 Å; Tl has 5 O at 2.63–3.02 Å; Ag has 2 O at 2.09–2.10 Å; Sb has 6 O at 1.97–2.06 Å.

The relaxation of RbLiTlAgSb4O12 on the coarser k-mesh, printed by the script:
step   energy/eV  volume/Å³  force/(eV/Å)  pressure/GPa  cycles
   1  -292.75739    307.985         0.352         2.319      20
   2   -292.7588    314.178        0.3509         1.089      27
   3  -292.80636    311.637         0.032         0.015      28
   4  -292.80675    311.555        0.0185        -0.043      28

VASP's OSZICAR for RbLiTlAgSb4O12, on the final 5×4×3 k-mesh:
       N       E                     dE             d eps       ncg     rms          rms(c)
DAV:   1    -0.294638341529E+03   -0.29464E+03   -0.15265E+01 13376   0.904E+01    0.733E+01
DAV:   2    -0.292759093676E+03    0.18792E+01   -0.11255E+01 13520   0.414E+01    0.522E+01
DAV:   3    -0.292841759885E+03   -0.82666E-01   -0.18820E+00 14120   0.165E+01    0.375E+00
DAV:   4    -0.292792890671E+03    0.48869E-01   -0.34750E-01 13608   0.104E+01    0.215E+00
DAV:   5    -0.292802571555E+03   -0.96809E-02   -0.15110E-01 14384   0.381E+00    0.130E+00
DAV:   6    -0.292804584499E+03   -0.20129E-02   -0.35836E-02 14216   0.231E+00    0.177E+00
DAV:   7    -0.292805843994E+03   -0.12595E-02   -0.13052E-02 14384   0.940E-01    0.888E-01
DAV:   8    -0.292806279082E+03   -0.43509E-03   -0.60973E-03 14384   0.866E-01    0.145E-01
DAV:   9    -0.292806536974E+03   -0.25789E-03   -0.32553E-03 14384   0.490E-01    0.308E-01
DAV:  10    -0.292806703669E+03   -0.16669E-03   -0.17217E-03 14384   0.393E-01    0.246E-01
DAV:  11    -0.292806793531E+03   -0.89863E-04   -0.96379E-04 14384   0.255E-01    0.341E-01
DAV:  12    -0.292806849952E+03   -0.56421E-04   -0.57814E-04 14360   0.208E-01    0.128E-01
DAV:  13    -0.292806878147E+03   -0.28195E-04   -0.31527E-04 13872   0.159E-01    0.668E-02
DAV:  14    -0.292806894291E+03   -0.16144E-04   -0.16757E-04 11824   0.111E-01    0.208E-02
DAV:  15    -0.292806903133E+03   -0.88421E-05   -0.96659E-05 10096   0.895E-02    0.171E-02
DAV:  16    -0.292806909639E+03   -0.65064E-05   -0.59805E-05  8888   0.688E-02    0.357E-03
DAV:  17    -0.292806913296E+03   -0.36564E-05   -0.38682E-05  8440   0.610E-02
   1 F= -.29280691E+03 E0= -.29280691E+03  d E =-.376011E-53

Rb2LiTlAg2Sb6O18, as DFT relaxed it:
P1; a 7.309, b 10.312, c 12.684, α 66.1, β 73.4, γ 89.9
Rb 0.100 0.553 0.989
Rb 0.574 0.700 0.002
Rb 0.375 0.819 0.256
Rb 0.965 0.020 0.329
Li 0.805 0.305 0.197
Li 0.509 0.953 0.399
Tl 0.128 0.408 0.776
Tl 0.642 0.050 0.776
Ag 0.223 0.567 0.528
Ag 0.936 0.298 0.649
Ag 0.733 0.151 0.526
Ag 0.447 0.292 0.654
Sb 0.271 0.116 0.999
Sb 0.426 0.284 0.167
Sb 0.600 0.455 0.834
Sb 0.771 0.123 0.007
Sb 0.581 0.462 0.332
Sb 0.758 0.625 0.498
Sb 0.926 0.787 0.164
Sb 0.083 0.450 0.326
Sb 0.932 0.784 0.667
Sb 0.097 0.954 0.834
Sb 0.255 0.121 0.502
Sb 0.432 0.788 0.667
O 0.591 0.406 0.199
O 0.420 0.593 0.789
O 0.814 0.595 0.802
O 0.193 0.371 0.208
O 0.988 0.802 0.999
O 0.029 0.205 0.994
O 0.275 0.157 0.136
O 0.775 0.310 0.873
O 0.395 0.305 0.865
O 0.669 0.197 0.133
O 0.491 0.437 0.001
O 0.527 0.046 0.996
O 0.948 0.719 0.537
O 0.757 0.939 0.141
O 0.144 0.928 0.124
O 0.557 0.752 0.520
O 0.365 0.124 0.337
O 0.324 0.521 0.338
O 0.564 0.521 0.466
O 0.100 0.636 0.192
O 0.695 0.652 0.207
O 0.955 0.501 0.462
O 0.862 0.769 0.331
O 0.830 0.377 0.323
O 0.282 0.060 0.867
O 0.066 0.256 0.460
O 0.466 0.270 0.465
O 0.895 0.071 0.871
O 0.679 0.466 0.664
O 0.683 0.858 0.665
O 0.914 0.857 0.792
O 0.447 0.986 0.539
O 0.052 0.974 0.536
O 0.310 0.843 0.801
O 0.175 0.117 0.666
O 0.185 0.716 0.665
Rb has 5 or 6 O at 2.65–3.22 Å; Li has 3 O at 1.87–2.12 Å; Tl has 5 or 6 O at 2.52–3.03 Å; Ag has 5 or 6 O at 2.41–2.80 Å; Sb has 6 O at 1.94–2.03 Å.

The relaxation of Rb2LiTlAg2Sb6O18 on the coarser k-mesh, printed by the script:
step   energy/eV  volume/Å³  force/(eV/Å)  pressure/GPa  cycles
   1  -855.57034    816.788        0.2297         3.196      20
   2  -855.75219    829.234        0.0474         0.067      44
   3  -855.75234    830.792        0.0436        -0.001       5
   4  -855.75623    830.314        0.0409         0.079      48
   5   -855.7483    830.516        0.1263         -0.02      43
   6  -855.75619    830.697         0.026        -0.014       5

VASP's OSZICAR for Rb2LiTlAg2Sb6O18, on the final 4×3×2 k-mesh:
       N       E                     dE             d eps       ncg     rms          rms(c)
DAV:   1    -0.855759273168E+03   -0.85576E+03   -0.80585E-03 18840   0.225E-01    0.135E+00
DAV:   2    -0.855759416387E+03   -0.14322E-03   -0.15163E-03 18660   0.215E-01    0.134E+00
DAV:   3    -0.855759549028E+03   -0.13264E-03   -0.80441E-04 14748   0.454E-01    0.842E-01
DAV:   4    -0.855759452261E+03    0.96767E-04   -0.39214E-04 15264   0.307E-01    0.634E-02
DAV:   5    -0.855759464825E+03   -0.12565E-04   -0.14940E-04 12864   0.661E-02
   1 F= -.85575946E+03 E0= -.85575946E+03  d E =-.556856E-41

Rb2LiTl2AgSb6O18, as DFT relaxed it:
P1; a 5.343, b 9.183, c 10.397, α 87.8, β 75.3, γ 89.8
Rb 0.436 0.588 0.655
Rb 0.757 0.900 0.971
Li 0.956 0.905 0.581
Tl 0.094 0.203 0.307
Tl 0.574 0.438 0.342
Ag 0.267 0.179 0.973
Sb 0.774 0.437 0.952
Sb 0.888 0.214 0.729
Sb 0.441 0.101 0.620
Sb 0.544 0.884 0.392
Sb 0.100 0.772 0.283
Sb 0.221 0.553 0.061
O 0.424 0.366 0.058
O 0.553 0.097 0.790
O 0.891 0.226 0.922
O 0.747 0.410 0.767
O 0.245 0.285 0.647
O 0.111 0.540 0.893
O 0.083 0.021 0.705
O 0.197 0.783 0.460
O 0.594 0.901 0.578
O 0.403 0.083 0.435
O 0.898 0.958 0.303
O 0.785 0.201 0.558
O 0.742 0.697 0.374
O 0.885 0.441 0.122
O 0.239 0.572 0.252
O 0.086 0.753 0.096
O 0.572 0.620 0.963
O 0.430 0.885 0.226
Rb has 6 O at 2.66–3.15 Å; Li has 3 O at 1.94–1.95 Å; Tl has 3 O at 2.46–2.71 Å; Ag has 3 O at 2.22–2.27 Å; Sb has 6 O at 1.97–2.04 Å.

The relaxation of Rb2LiTl2AgSb6O18 on the coarser k-mesh, printed by the script:
step   energy/eV  volume/Å³  force/(eV/Å)  pressure/GPa  cycles
   1  -462.41663    488.365        0.3543         2.329      21
   2  -462.42278    498.172        0.3567         1.475       5
   3  -462.49211    493.741         0.036          0.16      88
   4  -462.49315    493.171        0.0261          0.03      33

VASP's OSZICAR for Rb2LiTl2AgSb6O18, on the final 5×3×3 k-mesh:
       N       E                     dE             d eps       ncg     rms          rms(c)
DAV:   1    -0.494952477935E+03   -0.49495E+03   -0.13508E+02 14976   0.206E+02    0.105E+02
DAV:   2    -0.524389296336E+03   -0.29437E+02   -0.28053E+02 14464   0.148E+02    0.734E+01
DAV:   3    -0.478970988605E+03    0.45418E+02   -0.12297E+02 14768   0.108E+02    0.583E+01
DAV:   4    -0.464053826994E+03    0.14917E+02   -0.11944E+02 15224   0.834E+01    0.177E+01
DAV:   5    -0.462995082494E+03    0.10587E+01   -0.14749E+01 15816   0.362E+01    0.658E+00
DAV:   6    -0.462447111510E+03    0.54797E+00   -0.30668E+00 15640   0.214E+01    0.249E+00
DAV:   7    -0.462504972938E+03   -0.57861E-01   -0.74933E-01 15552   0.117E+01    0.997E-01
DAV:   8    -0.462488182026E+03    0.16791E-01   -0.21726E-01 15144   0.606E+00    0.133E+00
DAV:   9    -0.462496158978E+03   -0.79770E-02   -0.77038E-02 15512   0.287E+00    0.377E-01
DAV:  10    -0.462492453719E+03    0.37053E-02   -0.34216E-02 14984   0.282E+00    0.120E+00
DAV:  11    -0.462493639276E+03   -0.11856E-02   -0.16144E-02 15272   0.149E+00    0.185E-01
DAV:  12    -0.462492619662E+03    0.10196E-02   -0.67615E-03 15760   0.192E+00    0.854E-01
DAV:  13    -0.462493027141E+03   -0.40748E-03   -0.50776E-03 15808   0.623E-01    0.698E-01
DAV:  14    -0.462493217568E+03   -0.19043E-03   -0.20355E-03 15728   0.466E-01    0.140E+00
DAV:  15    -0.462493167602E+03    0.49966E-04   -0.10055E-03 14432   0.498E-01    0.105E+00
DAV:  16    -0.462493085213E+03    0.82389E-04   -0.81906E-04 13680   0.460E-01    0.430E-01
DAV:  17    -0.462493116224E+03   -0.31011E-04   -0.40083E-04 15752   0.181E-01    0.393E-01
DAV:  18    -0.462493135315E+03   -0.19091E-04   -0.21235E-04 14784   0.118E-01    0.366E-01
DAV:  19    -0.462493148569E+03   -0.13254E-04   -0.12198E-04 11888   0.970E-02    0.347E-01
DAV:  20    -0.462493137725E+03    0.10844E-04   -0.15144E-04 11536   0.293E-01    0.263E-02
DAV:  21    -0.462493143731E+03   -0.60062E-05   -0.76894E-05 10000   0.793E-02
   1 F= -.46249314E+03 E0= -.46249314E+03  d E =-.180693E-34

Rb2Li2TlAgSb6O18, as DFT relaxed it:
P1; a 5.293, b 7.652, c 12.112, α 92.3, β 93.1, γ 105.5
Rb 0.782 0.216 0.224
Rb 0.445 0.513 0.546
Li 0.657 0.816 0.345
Li 0.000 0.517 0.997
Tl 0.230 0.845 0.782
Ag 0.007 0.997 0.990
Sb 0.216 0.947 0.449
Sb 0.110 0.733 0.225
Sb 0.546 0.621 0.111
Sb 0.449 0.395 0.890
Sb 0.885 0.279 0.777
Sb 0.774 0.057 0.560
O 0.580 0.076 0.416
O 0.466 0.846 0.171
O 0.060 0.959 0.293
O 0.265 0.716 0.375
O 0.741 0.601 0.254
O 0.859 0.830 0.499
O 0.919 0.755 0.076
O 0.805 0.505 0.840
O 0.392 0.625 0.958
O 0.605 0.393 0.045
O 0.080 0.256 0.926
O 0.187 0.510 0.160
O 0.249 0.422 0.753
O 0.119 0.166 0.500
O 0.755 0.296 0.624
O 0.902 0.037 0.717
O 0.410 0.908 0.588
O 0.541 0.170 0.842
Rb has 6 O at 2.74–3.10 Å; Li has 6 O at 2.07–2.33 Å; Tl has 5 O at 2.60–3.08 Å; Ag has 2 O at 2.11 Å; Sb has 6 O at 1.97–2.07 Å.

The relaxation of Rb2Li2TlAgSb6O18 on the coarser k-mesh, printed by the script:
step   energy/eV  volume/Å³  force/(eV/Å)  pressure/GPa  cycles
   1  -416.19144     465.83        0.3722         2.368      20
   2  -416.19575    475.194        0.3962         1.199      25
   3  -416.26777    471.854        0.0631         0.066      23
   4  -416.26974     471.28        0.0326        -0.023      57

VASP's OSZICAR for Rb2Li2TlAgSb6O18, on the final 5×3×2 k-mesh:
       N       E                     dE             d eps       ncg     rms          rms(c)
DAV:   1    -0.419006307942E+03   -0.41901E+03   -0.34847E+01 10240   0.110E+02    0.632E+01
DAV:   2    -0.416377225467E+03    0.26291E+01   -0.92917E+00 10176   0.510E+01    0.426E+01
DAV:   3    -0.416435072774E+03   -0.57847E-01   -0.36885E+00 10496   0.310E+01    0.322E+00
DAV:   4    -0.416248360789E+03    0.18671E+00   -0.11505E+00 10496   0.196E+01    0.425E+00
DAV:   5    -0.416261181900E+03   -0.12821E-01   -0.23128E-01 10496   0.604E+00    0.995E-01
DAV:   6    -0.416264135051E+03   -0.29532E-02   -0.51092E-02 10496   0.331E+00    0.153E+00
DAV:   7    -0.416265016232E+03   -0.88118E-03   -0.14222E-02 10496   0.149E+00    0.343E-01
DAV:   8    -0.416265963865E+03   -0.94763E-03   -0.86766E-03 10496   0.894E-01    0.952E-01
DAV:   9    -0.416266319287E+03   -0.35542E-03   -0.38200E-03 10496   0.853E-01    0.231E-01
DAV:  10    -0.416266541849E+03   -0.22256E-03   -0.23670E-03 10496   0.370E-01    0.427E-01
DAV:  11    -0.416266667722E+03   -0.12587E-03   -0.13037E-03 10496   0.330E-01    0.244E-01
DAV:  12    -0.416266744958E+03   -0.77236E-04   -0.79496E-04 10496   0.180E-01    0.279E-01
DAV:  13    -0.416266792753E+03   -0.47795E-04   -0.50971E-04 10160   0.183E-01    0.259E-01
DAV:  14    -0.416266892818E+03   -0.10006E-03   -0.64512E-04  8720   0.155E-01    0.187E+00
DAV:  15    -0.416266850496E+03    0.42322E-04   -0.36552E-04  8440   0.229E-01    0.106E+00
DAV:  16    -0.416266834989E+03    0.15508E-04   -0.21806E-04  6872   0.155E-01    0.300E-02
DAV:  17    -0.416266846579E+03   -0.11590E-04   -0.11593E-04  6776   0.878E-02    0.950E-03
DAV:  18    -0.416266854097E+03   -0.75185E-05   -0.64641E-05  6368   0.638E-02
   1 F= -.41626685E+03 E0= -.41626685E+03  d E =-.198207E-33

AgSbO3, as DFT relaxed it:
Fd-3m (origin choice 1); a 10.264, b 10.264, c 10.264, α 90.0, β 90.0, γ 90.0
Ag 16d 0.375 0.625 0.375
Sb 16c 0.375 0.125 0.375
O 48f 0.700 0.000 0.500
Ag has 6 O at 2.55 Å; Sb has 6 O at 1.97 Å.

The relaxation of AgSbO3 on the coarser k-mesh, printed by the script:
step   energy/eV  volume/Å³  force/(eV/Å)  pressure/GPa  cycles
   1  -269.20107    273.607        0.0144        -1.851      15
   2  -269.22063     270.32        0.0052        -0.029      12

VASP's OSZICAR for AgSbO3, on the final 4×4×4 k-mesh:
       N       E                     dE             d eps       ncg     rms          rms(c)
DAV:   1    -0.269233978385E+03   -0.26923E+03   -0.48877E+00  3872   0.249E+01    0.319E+00
DAV:   2    -0.269218583556E+03    0.15395E-01   -0.47099E-01  4184   0.980E+00    0.181E+00
DAV:   3    -0.269221835274E+03   -0.32517E-02   -0.13553E-01  4136   0.516E+00    0.871E-01
DAV:   4    -0.269221826741E+03    0.85326E-05   -0.18155E-02  4224   0.144E+00    0.101E+00
DAV:   5    -0.269222858609E+03   -0.10319E-02   -0.27070E-03  4200   0.552E-01    0.932E-01
DAV:   6    -0.269222947229E+03   -0.88619E-04   -0.41658E-02  3848   0.309E+00    0.310E+00
DAV:   7    -0.269220656874E+03    0.22904E-02   -0.88897E-03  4048   0.142E+00    0.837E-01
DAV:   8    -0.269220678411E+03   -0.21538E-04   -0.87016E-04  4152   0.253E-01    0.353E-01
DAV:   9    -0.269220691546E+03   -0.13135E-04   -0.62892E-05  3120   0.768E-02    0.261E-01
DAV:  10    -0.269220707912E+03   -0.16366E-04   -0.85455E-05  2984   0.140E-01    0.816E-02
DAV:  11    -0.269220708672E+03   -0.76014E-06   -0.29390E-05  2088   0.503E-02
   1 F= -.26922071E+03 E0= -.26922071E+03  d E =-.752529E-39

Li3SbO4, as DFT relaxed it:
P2/c; a 5.093, b 6.055, c 5.103, α 90.0, β 108.6, γ 90.0
Li 2f 0.500 0.573 0.750
Li 2e 0.000 0.388 0.750
Li 2f 0.500 0.854 0.250
Sb 2e 0.000 0.855 0.750
O 4g 0.774 0.897 0.006
O 4g 0.754 0.363 0.021
Li has 4 or 6 O at 2.02–2.22 Å; Sb has 6 O at 1.93–2.05 Å.

The relaxation of Li3SbO4 on the coarser k-mesh, printed by the script:
step   energy/eV  volume/Å³  force/(eV/Å)  pressure/GPa  cycles
   1  -154.18714    150.699        0.0433        -0.893      11
   2  -154.19142    149.088        0.0344         0.072      12
   3  -154.19151    148.995        0.0284         0.066      13
   4  -154.19192    149.156        0.0161         0.015      12

VASP's OSZICAR for Li3SbO4, on the final 5×5×4 k-mesh:
       N       E                     dE             d eps       ncg     rms          rms(c)
DAV:   1    -0.154215767606E+03   -0.15422E+03   -0.26557E+00  9648   0.303E+01    0.339E+00
DAV:   2    -0.154185493116E+03    0.30274E-01   -0.22198E-01 10792   0.127E+01    0.177E+00
DAV:   3    -0.154189658740E+03   -0.41656E-02   -0.43910E-02 11056   0.476E+00    0.856E-01
DAV:   4    -0.154191641932E+03   -0.19832E-02   -0.73623E-03 10496   0.119E+00    0.465E-01
DAV:   5    -0.154192393971E+03   -0.75204E-03   -0.74377E-04 10776   0.830E-01    0.195E-01
DAV:   6    -0.154192239532E+03    0.15444E-03   -0.25195E-04 10528   0.681E-01    0.477E-02
DAV:   7    -0.154192242549E+03   -0.30168E-05   -0.17268E-04  9000   0.174E-01    0.154E-02
DAV:   8    -0.154192235398E+03    0.71504E-05   -0.75546E-06  5552   0.538E-02    0.694E-03
DAV:   9    -0.154192237852E+03   -0.24533E-05   -0.23207E-06  4744   0.488E-02
   1 F= -.15419224E+03 E0= -.15419224E+03  d E =-.883719E-19

LiSb3O8, as DFT relaxed it:
P21/c; a 5.615, b 4.705, c 10.288, α 90.0, β 96.5, γ 90.0
Li 2a 0.000 0.000 0.000
Sb 2d 0.500 0.000 0.500
Sb 4e 0.236 0.480 0.251
O 4e 0.235 0.828 0.581
O 4e 0.479 0.718 0.826
O 4e 0.281 0.206 0.921
O 4e 0.986 0.692 0.325
Li has 6 O at 2.01–2.14 Å; Sb has 6 O at 1.94–2.08 Å.

The relaxation of LiSb3O8 on the coarser k-mesh, printed by the script:
step   energy/eV  volume/Å³  force/(eV/Å)  pressure/GPa  cycles
   1  -293.31178    272.642        0.0604         -1.55      15
   2  -293.32334    270.021        0.0118          0.02      12

VASP's OSZICAR for LiSb3O8, on the final 5×4×3 k-mesh:
       N       E                     dE             d eps       ncg     rms          rms(c)
DAV:   1    -0.293359034349E+03   -0.29336E+03   -0.49478E+00 10208   0.357E+01    0.351E+00
DAV:   2    -0.293321137878E+03    0.37896E-01   -0.57981E-01 10384   0.164E+01    0.159E+00
DAV:   3    -0.293325333627E+03   -0.41957E-02   -0.14593E-01 10752   0.688E+00    0.995E-01
DAV:   4    -0.293327693881E+03   -0.23603E-02   -0.20377E-02 10352   0.180E+00    0.101E+00
DAV:   5    -0.293329294692E+03   -0.16008E-02   -0.31841E-03 10752   0.125E+00    0.352E-01
DAV:   6    -0.293328292934E+03    0.10018E-02   -0.37137E-03 10304   0.167E+00    0.104E-01
DAV:   7    -0.293328392535E+03   -0.99600E-04   -0.76702E-04 10384   0.333E-01    0.949E-02
DAV:   8    -0.293328405643E+03   -0.13108E-04   -0.44653E-05  6552   0.173E-01    0.269E-02
DAV:   9    -0.293328425891E+03   -0.20248E-04   -0.42713E-05  5560   0.149E-01    0.134E-02
DAV:  10    -0.293328424772E+03    0.11189E-05   -0.96378E-06  4864   0.768E-02
   1 F= -.29332842E+03 E0= -.29332842E+03  d E =-.704917E-26

TlSb2O6, as DFT relaxed it:
P-31m; a 5.301, b 5.301, c 10.777, α 90.0, β 90.0, γ 120.0
Tl 1a 0.000 0.000 0.000
Tl 1b 0.000 0.000 0.500
Sb 4h 0.667 0.333 0.222
O 6k 0.362 0.000 0.117
O 6k 0.620 0.000 0.319
Tl has 6 O at 2.30–2.80 Å; Sb has 6 O at 1.96–2.04 Å.

The relaxation of TlSb2O6 on the coarser k-mesh, printed by the script:
step   energy/eV  volume/Å³  force/(eV/Å)  pressure/GPa  cycles
   1  -301.18084    269.078        0.0456        -1.438      12
   2   -301.2143    263.718         0.037        -0.123      15
   3  -301.21704    262.231         0.009         0.039      12

VASP's OSZICAR for TlSb2O6, on the final 5×5×2 k-mesh:
       N       E                     dE             d eps       ncg     rms          rms(c)
DAV:   1    -0.301454256847E+03   -0.30145E+03   -0.45160E+00  4088   0.411E+01    0.368E+00
DAV:   2    -0.301213498147E+03    0.24076E+00   -0.92332E-01  4160   0.263E+01    0.113E+00
DAV:   3    -0.301215592910E+03   -0.20948E-02   -0.38813E-01  4160   0.907E+00    0.863E-01
DAV:   4    -0.301219273552E+03   -0.36806E-02   -0.57714E-02  4160   0.272E+00    0.105E+00
DAV:   5    -0.301220167992E+03   -0.89444E-03   -0.95148E-03  4160   0.142E+00    0.100E+00
DAV:   6    -0.301218256877E+03    0.19111E-02   -0.16614E-02  4152   0.115E+00    0.101E+00
DAV:   7    -0.301217900255E+03    0.35662E-03   -0.35872E-03  4112   0.122E+00    0.643E-01
DAV:   8    -0.301217664327E+03    0.23593E-03   -0.98920E-04  4160   0.373E-01    0.296E-01
DAV:   9    -0.301217796846E+03   -0.13252E-03   -0.43693E-04  4040   0.454E-01    0.216E-01
DAV:  10    -0.301217768600E+03    0.28246E-04   -0.71481E-04  3616   0.442E-01    0.109E-01
DAV:  11    -0.301217767497E+03    0.11028E-05   -0.19522E-04  3808   0.185E-01    0.708E-02
DAV:  12    -0.301217751545E+03    0.15952E-04   -0.56646E-06  1808   0.581E-02    0.200E-02
DAV:  13    -0.301217751608E+03   -0.63053E-07   -0.13808E-05  2016   0.586E-02
   1 F= -.30121775E+03 E0= -.30121775E+03  d E =-.122085E-88

Ag3SbO4, as DFT relaxed it:
P4122; a 7.106, b 7.106, c 8.692, α 90.0, β 90.0, γ 90.0
Ag 4a 0.743 0.000 0.750
Ag 4a 0.183 0.000 0.750
Ag 4b 0.798 0.500 0.750
Sb 4b 0.277 0.500 0.750
O 8d 0.484 0.697 0.731
O 8d 0.083 0.304 0.735
Ag has 2 to 6 O at 2.15–2.64 Å; Sb has 6 O at 1.96–2.04 Å.

The relaxation of Ag3SbO4 on the coarser k-mesh, printed by the script:
step   energy/eV  volume/Å³  force/(eV/Å)  pressure/GPa  cycles
   1  -444.30762    448.882        0.0597        -1.863      11
   2  -444.37071    438.947        0.0254         0.092      16

VASP's OSZICAR for Ag3SbO4, on the final 3×3×3 k-mesh:
       N       E                     dE             d eps       ncg     rms          rms(c)
DAV:   1    -0.444466147965E+03   -0.44447E+03   -0.79117E+00  5088   0.221E+01    0.361E+00
DAV:   2    -0.444388827045E+03    0.77321E-01   -0.70183E-01  5488   0.105E+01    0.185E+00
DAV:   3    -0.444386221536E+03    0.26055E-02   -0.21243E-01  5448   0.432E+00    0.104E+00
DAV:   4    -0.444387823614E+03   -0.16021E-02   -0.33479E-02  5448   0.147E+00    0.873E-01
DAV:   5    -0.444388169875E+03   -0.34626E-03   -0.69925E-03  5504   0.624E-01    0.243E-01
DAV:   6    -0.444388069096E+03    0.10078E-03   -0.29347E-03  5520   0.564E-01    0.110E-01
DAV:   7    -0.444388145222E+03   -0.76126E-04   -0.69597E-04  5400   0.160E-01    0.215E-02
DAV:   8    -0.444388151118E+03   -0.58962E-05   -0.11648E-04  3000   0.978E-02    0.911E-03
DAV:   9    -0.444388161638E+03   -0.10519E-04   -0.39345E-05  2592   0.685E-02    0.284E-03
DAV:  10    -0.444388161499E+03    0.13867E-06   -0.10417E-05  2112   0.552E-02
   1 F= -.44438816E+03 E0= -.44438816E+03  d E =-.120058E-10

TlAgO2, as DFT relaxed it:
R-3m; a 3.405, b 3.405, c 19.196, α 90.0, β 90.0, γ 120.0
Tl 3b 0.333 0.667 0.167
Ag 3a 0.000 0.000 0.000
O 6c 0.667 0.333 0.226
Tl has 6 O at 2.27 Å; Ag has 2 O at 2.06 Å.

The relaxation of TlAgO2 on the coarser k-mesh, printed by the script:
step  energy/eV  volume/Å³  force/(eV/Å)  pressure/GPa  cycles
   1   -85.2082     65.605         0.027        -1.599       8
   2  -85.21937      64.24        0.0109         0.029      10

VASP's OSZICAR for TlAgO2, on the final 11×12×5 k-mesh:
       N       E                     dE             d eps       ncg     rms          rms(c)
DAV:   1    -0.852574383730E+02   -0.85257E+02   -0.90958E-01 33332   0.185E+01    0.123E+00
DAV:   2    -0.852200829418E+02    0.37355E-01   -0.16325E-01 41272   0.850E+00    0.512E-01
DAV:   3    -0.852202688231E+02   -0.18588E-03   -0.12702E-02 35228   0.107E+00    0.283E-01
DAV:   4    -0.852200730255E+02    0.19580E-03   -0.23450E-03 31504   0.850E-01    0.730E-02
DAV:   5    -0.852200392051E+02    0.33820E-04   -0.36004E-04 44648   0.404E-01    0.220E-02
DAV:   6    -0.852200429736E+02   -0.37685E-05   -0.56996E-05 37288   0.790E-02    0.114E-02
DAV:   7    -0.852200429661E+02    0.74824E-08   -0.24639E-06 26472   0.218E-02
   1 F= -.85220043E+02 E0= -.85218509E+02  d E =-.306863E-02

RbSb5O13, as DFT relaxed it:
P21/m; a 5.563, b 17.028, c 5.571, α 90.0, β 107.3, γ 90.0
Rb 2e 0.372 0.250 0.628
Sb 4f 0.115 0.076 0.886
Sb 2d 0.500 0.000 0.500
Sb 4f 0.267 0.862 0.732
O 2e 0.691 0.250 0.306
O 4f 0.050 0.851 0.945
O 4f 0.514 0.112 0.481
O 4f 0.809 0.000 0.811
O 4f 0.433 0.130 0.976
O 4f 0.978 0.869 0.430
O 4f 0.727 0.010 0.276
Rb has 7 O at 2.69–2.88 Å; Sb has 6 O at 1.91–2.18 Å.

The relaxation of RbSb5O13 on the coarser k-mesh, printed by the script:
step   energy/eV  volume/Å³  force/(eV/Å)  pressure/GPa  cycles
   1  -496.01546    509.014        0.0959        -1.573      16
   2  -496.04567    503.847        0.0162        -0.012      18

VASP's OSZICAR for RbSb5O13, on the final 5×5×2 k-mesh:
       N       E                     dE             d eps       ncg     rms          rms(c)
DAV:   1    -0.510035323836E+03   -0.51004E+03   -0.17983E+02 18720   0.197E+02    0.495E+01
DAV:   2    -0.495968005965E+03    0.14067E+02   -0.42021E+01 19200   0.112E+02    0.298E+01
DAV:   3    -0.496199766492E+03   -0.23176E+00   -0.93736E+00 21336   0.214E+01    0.182E+01
DAV:   4    -0.496047291121E+03    0.15248E+00   -0.90718E-01 20336   0.207E+01    0.385E+00
DAV:   5    -0.496055727127E+03   -0.84360E-02   -0.11065E-01 20376   0.623E+00    0.202E+00
DAV:   6    -0.496055448547E+03    0.27858E-03   -0.30409E-02 21424   0.153E+00    0.111E+00
DAV:   7    -0.496055939527E+03   -0.49098E-03   -0.84858E-03 21336   0.603E-01    0.969E-01
DAV:   8    -0.496056061958E+03   -0.12243E-03   -0.54448E-03 21424   0.570E-01    0.973E-01
DAV:   9    -0.496056124212E+03   -0.62254E-04   -0.22253E-03 21288   0.315E-01    0.118E+00
DAV:  10    -0.496056222072E+03   -0.97860E-04   -0.11081E-03 21000   0.206E-01    0.172E-01
DAV:  11    -0.496056250421E+03   -0.28349E-04   -0.44510E-04 16568   0.103E-01    0.297E-01
DAV:  12    -0.496056272736E+03   -0.22315E-04   -0.24076E-04 16904   0.743E-02    0.110E-01
DAV:  13    -0.496056286210E+03   -0.13474E-04   -0.11043E-04 14104   0.578E-02    0.652E-02
DAV:  14    -0.496056290627E+03   -0.44171E-05   -0.54044E-05 12440   0.513E-02
   1 F= -.49605629E+03 E0= -.49605629E+03  d E =-.700902E-25
